# Optical properties: NaZn2AsSe, polymorph F2-2

The nominal charges in NaZn2AsSe are Na +1, Zn +2, As -3 and Se -2.

Optical properties of NaZn2AsSe in polymorph F2-2
Structure: F2-2 (Cm), 30 atoms
Method: independent electrons in r²SCAN+rVV10, shifted by 0.40 eV to HSE06's gap
Left out: excitons, local fields (not in the ±; a field response has them), transitions that need a phonon, spin–orbit coupling in the spectrum, bands over 23 eV up
Not converged: absorption just above the edge, and so its onset and a film's efficiency
Not converged with the k-mesh: the permittivity and index
Not converged with the k-mesh: the birefringence


VASP, diagonal of the static dielectric tensor before the shift (principal values and birefringence use the whole tensor)
     E(ev)        X           Y           Z
    0.000000    9.585136    9.585588    6.919250

VASP, HSE06's levels at the band edges (eV)
 k-point     1 :       0.0000    0.0000    0.0000
  band No.  band energies     occupation
    155       2.8689      2.00000
    156       2.8691      2.00000
    157       3.9824      0.00000
    158       4.2807      0.00000

Direct transitions in r²SCAN+rVV10, with oscillator strengths f along x, y, z
lowest: 0.710 eV at Γ, (As p 67%, Zn p 15% and Zn d 14%) → (Zn s 47% and Se s 30%), f = 0.1726, 0.1733, 0.0000

First and highest prominent peaks of the mean ε₂ below 11 eV
2.24 eV: 4.21, As p → Zn s 34% and As p → As s 18%
4.46 eV: 15.34, As p → Zn s 16% and As p → Zn p 9%
5.18 eV: 13.92, Se p → Zn s 20% and Se p → Zn p 8%

Highest prominent peak of the loss function below 24 eV
16.1 eV: 2.64

Colour of daylight after 10 µm (CIELAB)
after the shift: L* 0, a* 0, b* 0
with no shift: L* 0, a* 0, b* 0

Values (± is the change between k-meshes, and at least the last digit; the spectrum's two meshes share their count along a₃)
Gap in r²SCAN+rVV10 (eV): 0.71
Gap in HSE06 (eV): 1.11 ± 0.04
Least direct gap after the shift (eV): 1.11 ± 0.04
Gap in HSE06 with r²SCAN's spin–orbit change (eV): 1.02 ± 0.04
Mean electronic permittivity after the shift: 7.97 ± 2.68
Most that the missing bands could add to it, by the sum rule: 0.76
Mean permittivity with no shift: 8.69
Mean index at 1550 nm: 2.875 ± 0.462
Birefringence at 1550 nm without local fields: 0.454 ± 0.664
Energy at which absorption first reaches 1 per µm (eV): 1.48 ± 0.37
Absorption 0.5 eV above the least direct gap (1/µm): 1.9 ± 2.8
Exciton's binding in the hydrogen model (meV): 27
Exciton's radius in the hydrogen model (Å): 33.2
Ideal solar efficiency of a 500 nm film (%): 24.5 ± 4.4
Solar limit of a perfect absorber with the same gap (%): 33.2 ± 0.3

Wall time and hardware
Rough PBE steps, only to start the orbitals (for the spectrum), in VASP at 600 eV, 30 atoms of F2-2 (Cm), 25 k-points, 195 bands: 179 s on 60 CPU cores (Intel(R) Xeon(R) Processor)
r²SCAN+rVV10, self-consistent (for the spectrum), in VASP at 600 eV, 30 atoms of F2-2 (Cm), 25 k-points, 195 bands: 388 s on 60 CPU cores (Intel(R) Xeon(R) Processor)
r²SCAN+rVV10, dielectric function at the held density (for the spectrum), in VASP at 600 eV, 30 atoms of F2-2 (Cm), 10 k-points, 360 bands: 181 s on 60 CPU cores (Intel(R) Xeon(R) Processor)
r²SCAN+rVV10, dielectric function at the held density (for the spectrum), in VASP at 600 eV, 30 atoms of F2-2 (Cm), 25 k-points, 360 bands: 569 s on 60 CPU cores (Intel(R) Xeon(R) Processor)
r²SCAN+rVV10, dipoles at single k-points at the held density (for the spectrum), in VASP at 600 eV, 30 atoms of F2-2 (Cm), 1 k-point, 240 bands: 36 s on 60 CPU cores (Intel(R) Xeon(R) Processor)
Rough PBE steps, only to start the orbitals (for HSE06's gap), in VASP at 500 eV, 30 atoms of F2-2 (Cm), 10 k-points, 185 bands: 55 s on 60 CPU cores (Intel(R) Xeon(R) Processor)
r²SCAN, self-consistent (for HSE06's gap), in VASP at 500 eV, 30 atoms of F2-2 (Cm), 10 k-points, 185 bands: 89 s on 60 CPU cores (Intel(R) Xeon(R) Processor)
r²SCAN, continued with the band edges' points (for HSE06's gap), in VASP at 500 eV, 30 atoms of F2-2 (Cm), 10 k-points, 183 bands: 69 s on 60 CPU cores (Intel(R) Xeon(R) Processor)
HSE06, self-consistent from converged r²SCAN orbitals (for HSE06's gap), in VASP at 500 eV, 30 atoms of F2-2 (Cm), 10 k-points, 180 bands: 4345 s on 60 CPU cores (Intel(R) Xeon(R) Processor)
Rough PBE steps, only to start the orbitals (for the error bar of HSE06's gap), in VASP at 500 eV, 30 atoms of F2-2 (Cm), 5 k-points, 195 bands: 28 s on 60 CPU cores (AMD EPYC)
r²SCAN, self-consistent (for the error bar of HSE06's gap), in VASP at 500 eV, 30 atoms of F2-2 (Cm), 5 k-points, 195 bands: 42 s on 60 CPU cores (AMD EPYC)
r²SCAN, continued with the band edges' points (for the error bar of HSE06's gap), in VASP at 500 eV, 30 atoms of F2-2 (Cm), 5 k-points, 183 bands: 32 s on 60 CPU cores (AMD EPYC)
HSE06, self-consistent from converged r²SCAN orbitals (for the error bar of HSE06's gap), in VASP at 500 eV, 30 atoms of F2-2 (Cm), 5 k-points, 180 bands: 976 s on 60 CPU cores (AMD EPYC)
Rough PBE steps, only to start the orbitals (for the spin–orbit change), in VASP at 500 eV, 30 atoms of F2-2 (Cm), 10 k-points, 185 bands: 116 s on 60 CPU cores (Intel(R) Xeon(R) Processor)
r²SCAN, self-consistent (for the spin–orbit change), in VASP at 500 eV, 30 atoms of F2-2 (Cm), 10 k-points, 185 bands: 165 s on 60 CPU cores (Intel(R) Xeon(R) Processor)
r²SCAN, continued with the band edges' points (for the spin–orbit change), in VASP at 500 eV, 30 atoms of F2-2 (Cm), 10 k-points, 183 bands: 122 s on 60 CPU cores (Intel(R) Xeon(R) Processor)
Rough PBE steps, only to start the orbitals of spinors (for the spin–orbit change), in VASP at 500 eV, 30 atoms of F2-2 (Cm), 16 k-points, 370 bands: 471 s on 60 CPU cores (Intel(R) Xeon(R) Processor)
r²SCAN with spin–orbit coupling, self-consistent (for the spin–orbit change), in VASP at 500 eV, 30 atoms of F2-2 (Cm), 16 k-points, 370 bands: 1280 s on 60 CPU cores (Intel(R) Xeon(R) Processor)
r²SCAN with spin–orbit coupling, continued with the band edges' points (for the spin–orbit change), in VASP at 500 eV, 30 atoms of F2-2 (Cm), 16 k-points, 375 bands: 1040 s on 60 CPU cores (Intel(R) Xeon(R) Processor)

Further known sources of error: the limited number of empty bands.
